# A pull to the peak of the stress for S7: SrSn3PbTe9

Its self-consistent runs, the preliminary ones and those for corrections included. Energies and band edges depend on the cutoff and k-points, and different programs and functionals share no zero
| Program | Functional | Cutoff (eV) | Cell | Å³/atom | k-points | Energy (eV) | Pressure (GPa) | Largest force (eV/Å) |
| --- | --- | --- | --- | --- | --- | --- | --- | --- |
| Our DFT code | r2scan+rvv10 | 500 | Sr3Pb3Sn9Te27 | 32.545 | 19 | −289569.45158 | −0.001 | 0.0018 |
| Our DFT code | r2scan+rvv10 | 500 | Sr3Pb3Sn9Te27 | 32.545 | 38 | −289569.37257 | −0.017 | 0.1096 |
| Our DFT code | r2scan+rvv10 | 500 | Sr3Pb3Sn9Te27 | 32.505 | 38 | −289569.40613 | 0.003 | 0.0083 |
| Our DFT code | r2scan+rvv10 | 500 | Sr3Pb3Sn9Te27 | 32.646 | 28 | −289569.39286 | −0.081 | 0.0008 |
| Our DFT code | r2scan+rvv10 | 500 | Sr3Pb3Sn9Te27 | 32.974 | 28 | −289569.35289 | −0.409 | 0.0011 |
| Our DFT code | r2scan+rvv10 | 500 | Sr3Pb3Sn9Te27 | 32.974 | 28 | −289569.37535 | −0.433 | 0.0016 |
| Our DFT code | r2scan+rvv10 | 500 | Sr3Pb3Sn9Te27 | 32.645 | 28 | −289569.40288 | −0.063 | 0.0014 |
| Our DFT code | r2scan+rvv10 | 500 | Sr3Pb3Sn9Te27 | 32.645 | 28 | −289569.37910 | −0.044 | 0.0010 |
| Our DFT code | r2scan+rvv10 | 500 | Sr3Pb3Sn9Te27 | 32.645 | 28 | −289569.38391 | −0.081 | 0.0016 |
| Our DFT code | r2scan+rvv10 | 500 | Sr3Pb3Sn9Te27 | 32.608 | 28 | −289569.40408 | −0.017 | 0.0005 |
| Our DFT code | r2scan+rvv10 | 500 | Sr3Pb3Sn9Te27 | 32.696 | 28 | −289569.40530 | −0.128 | 0.0013 |
| Our DFT code | r2scan+rvv10 | 500 | Sr3Pb3Sn9Te27 | 32.668 | 28 | −289569.40546 | −0.095 | 0.0008 |
| Our DFT code | r2scan+rvv10 | 500 | Sr3Pb3Sn9Te27 | 32.669 | 28 | −289569.40549 | −0.095 | 0.0010 |
| Our DFT code | r2scan+rvv10 | 500 | Sr3Pb3Sn9Te27 | 32.671 | 28 | −289569.40549 | −0.097 | 0.0011 |
| Our DFT code | r2scan+rvv10 | 500 | Sr3Pb3Sn9Te27 | 33.132 | 28 | −289569.05887 | −0.163 | 0.0013 |
| Our DFT code | r2scan+rvv10 | 500 | Sr3Pb3Sn9Te27 | 33.300 | 28 | −289569.16796 | −0.483 | 0.0014 |
| Our DFT code | r2scan+rvv10 | 500 | Sr3Pb3Sn9Te27 | 33.298 | 28 | −289569.17200 | −0.491 | 0.0019 |
| Our DFT code | r2scan+rvv10 | 500 | Sr3Pb3Sn9Te27 | 33.313 | 28 | −289569.17226 | −0.508 | 0.0013 |
| Our DFT code | r2scan+rvv10 | 500 | Sr3Pb3Sn9Te27 | 34.136 | 28 | −289568.45173 | −0.824 | 0.0011 |
| Our DFT code | r2scan+rvv10 | 500 | Sr3Pb3Sn9Te27 | 34.192 | 28 | −289568.45757 | −0.883 | 0.0020 |
| Our DFT code | r2scan+rvv10 | 500 | Sr3Pb3Sn9Te27 | 35.031 | 28 | −289567.57549 | −1.003 | 0.0022 |
| Our DFT code | r2scan+rvv10 | 500 | Sr3Pb3Sn9Te27 | 34.808 | 28 | −289567.63087 | −0.822 | 0.0017 |
| Our DFT code | r2scan+rvv10 | 500 | Sr3Pb3Sn9Te27 | 34.607 | 28 | −289567.83207 | −0.595 | 0.0012 |
| Our DFT code | r2scan+rvv10 | 500 | Sr3Pb3Sn9Te27 | 34.128 | 28 | −289567.83433 | −0.122 | 0.0009 |
| Our DFT code | r2scan+rvv10 | 500 | Sr3Pb3Sn9Te27 | 34.486 | 28 | −289567.85246 | −0.454 | 0.0020 |
| Our DFT code | r2scan+rvv10 | 500 | Sr3Pb3Sn9Te27 | 34.507 | 28 | −289567.85494 | −0.473 | 0.0013 |
| Our DFT code | r2scan+rvv10 | 500 | Sr3Pb3Sn9Te27 | 34.568 | 28 | −289567.85697 | −0.526 | 0.0013 |
| Our DFT code | r2scan+rvv10 | 500 | Sr3Pb3Sn9Te27 | 34.604 | 28 | −289567.85671 | −0.558 | 0.0010 |
| Our DFT code | r2scan+rvv10 | 500 | Sr3Pb3Sn9Te27 | 34.623 | 28 | −289567.85587 | −0.575 | 0.0011 |
| Our DFT code | r2scan+rvv10 | 500 | Sr3Pb3Sn9Te27 | 33.757 | 28 | −289568.86018 | −0.730 | 0.0020 |
| Our DFT code | r2scan+rvv10 | 500 | Sr3Pb3Sn9Te27 | 34.616 | 28 | −289567.99813 | −0.953 | 0.0014 |
| Our DFT code | r2scan+rvv10 | 500 | Sr3Pb3Sn9Te27 | 34.606 | 28 | −289568.00338 | −0.944 | 0.0010 |
| Our DFT code | r2scan+rvv10 | 500 | Sr3Pb3Sn9Te27 | 34.401 | 28 | −289568.23310 | −0.929 | 0.0009 |
| Our DFT code | r2scan+rvv10 | 500 | Sr3Pb3Sn9Te27 | 34.809 | 28 | −289567.78870 | −0.935 | 0.0011 |
| Our DFT code | r2scan+rvv10 | 500 | Sr3Pb3Sn9Te27 | 34.686 | 28 | −289567.80150 | −0.831 | 0.0020 |
| Our DFT code | r2scan+rvv10 | 500 | Sr3Pb3Sn9Te27 | 34.509 | 28 | −289567.80865 | −0.687 | 0.0016 |
| Our DFT code | r2scan+rvv10 | 500 | Sr3Pb3Sn9Te27 | 34.557 | 28 | −289567.80781 | −0.728 | 0.0011 |
